# Charges and bonding: MnSn4HN3, polymorph F3

The nominal charges in MnSn4HN3 are Mn +2, Sn +2, H -1 and N -3.

Charges and bonding of MnSn4HN3 in polymorph F3
Orderings: F3-4 (P1), 54 atoms, standing for 73% of the weight at 300 K; F3-12 (P1), 54 atoms, standing for 27% of the weight at 300 K
Each share includes any other orderings that were assigned to it
Spins: in F3-4 (P1) collinear, with opposed sublattices, the lowest order found in this cell; in F3-12 (P1) parallel, as relaxed; U − J: Mn 2.4 eV, as calculated in VASP for this composition, chosen within the range tried to match HSE06's moment
The orderings' spin orders differ, so the means and the spread mix that with the atoms' order
No gap as relaxed, with no U and the relaxation's own spin order: F3-4 (P1) and F3-12 (P1)
Method: Bader basins of the density in r²SCAN+U with rVV10, by critic2
Means are weighted over the orderings

Bader charges (e) and basin volumes (Å³), as each element's mean (± is the change with lighter settings, and at least 0.01)
Mn: +1.28 ± 0.01, nominal charge +2, volume 12.3, sites from +1.17 to +1.37
Sn: +0.76 ± 0.01, nominal charge +2, volume 24.7, sites from -0.47 to +1.94
H: +0.38 ± 0.02, nominal charge -1, volume 4.0, sites from +0.37 to +0.39
N: -1.57 ± 0.01, nominal charge -3, volume 15.1, sites from -1.65 to -1.46
Nominal charges are assumed with the formula, for every polymorph alike, and need not be this structure's oxidation states

Hirshfeld charges (e), as each element's mean
Mn +0.21, Sn +0.20, H +0.05, N -0.35

Least density on the line between neighbours (e/Å³), as a mean, with their mean distance and the ELF there
H–N: 2.20 at 1.03 Å, ELF 0.98
Sn–N: 0.63 at 2.15 Å, ELF 0.37
Mn–N: 0.56 at 2.07 Å, ELF 0.25
Mn–Sn: 0.26 at 2.84 Å, ELF 0.47
Sn–Sn: 0.19 at 3.24 Å, ELF 0.46

Range of the smooth density's electrostatic energy at the nuclei, among each element's sites (eV; not core levels: no exchange, correlation or one-centre terms)
F3-4 (P1): Mn 0.87, Sn 1.21, H 0.45, N 1.68
F3-12 (P1): Mn 0.65, Sn 1.20, H 0.45, N 1.31

Moments of 0.1 μB or more, in spheres, in F3-4 (P1) (radii Mn 0.90 Å; the spin outside is missed, so projected moments can be larger)
Mn +3.84, +3.91, -3.81, +3.96, +3.84, -3.87

Wall time and hardware
r²SCAN+rVV10+U, self-consistent (for the charges), in VASP at 600 eV, 54 atoms of F3-4 (P1), 22 k-points, 316 bands: 15844 s on 16 CPU cores (AMD EPYC)
r²SCAN+rVV10+U, ELF of converged orbitals (for the charges), in VASP at 600 eV, 54 atoms of F3-4 (P1), 22 k-points, 316 bands: 93 s on 16 CPU cores (AMD EPYC)
r²SCAN+U, self-consistent (for the charges' error bars), in VASP at 500 eV, 54 atoms of F3-4 (P1), 2 k-points, 314 bands: 1245 s on 16 CPU cores (AMD EPYC)
r²SCAN+rVV10+U, self-consistent (for the charges), in VASP at 600 eV, 54 atoms of F3-12 (P1), 22 k-points, 324 bands: 18257 s on 16 CPU cores (AMD EPYC)
r²SCAN+rVV10+U, ELF of converged orbitals (for the charges), in VASP at 600 eV, 54 atoms of F3-12 (P1), 22 k-points, 324 bands: 117 s on 16 CPU cores (AMD EPYC)
r²SCAN+U, self-consistent (for the charges' error bars), in VASP at 500 eV, 54 atoms of F3-12 (P1), 2 k-points, 322 bands: 1262 s on 16 CPU cores (AMD EPYC)
Bader basins in critic2, 54 atoms of F3-4 (P1), grid 120×150×288: 25.0 s with 16 CPU threads (AMD EPYC)
Hirshfeld charges in critic2, 54 atoms of F3-4 (P1), grid 120×150×288: 35.9 s with 16 CPU threads (AMD EPYC)
Bader basins in critic2, 54 atoms of F3-12 (P1), grid 120×150×288: 32.7 s with 16 CPU threads (AMD EPYC)
Hirshfeld charges in critic2, 54 atoms of F3-12 (P1), grid 120×150×288: 38.5 s with 16 CPU threads (AMD EPYC)
